# Searches of neighbouring compositions: Si3SnHgSe9

DFT here is VASP in r²SCAN+rVV10. “The potential” is a learned interatomic potential.

Si5Sn2HgSe15, as DFT relaxed it:
P1; a 6.701, b 6.752, c 16.482, α 89.8, β 79.9, γ 60.3
Si 0.354 0.538 0.251
Si 0.082 0.485 0.141
Si 0.958 0.723 0.940
Si 0.567 0.275 0.434
Si 0.069 0.358 0.753
Sn 0.403 0.683 0.759
Sn 0.247 0.932 0.428
Hg 0.365 0.069 0.983
Se 0.967 0.390 0.895
Se 0.220 0.595 0.490
Se 0.358 0.870 0.271
Se 0.822 0.795 0.080
Se 0.712 0.022 0.881
Se 0.332 0.669 0.916
Se 0.797 0.641 0.691
Se 0.647 0.220 0.293
Se 0.547 0.976 0.492
Se 0.417 0.329 0.696
Se 0.990 0.576 0.282
Se 0.091 0.032 0.701
Se 0.062 0.172 0.111
Se 0.446 0.453 0.111
Se 0.851 0.289 0.489
Si has 4 Se at 2.23–2.33 Å; Sn has 4 Se at 2.53–2.57 Å; Hg has 2 Se at 2.48–2.49 Å.

The relaxation of Si5Sn2HgSe15 on the coarser k-mesh, printed by the script:
step   energy/eV  volume/Å³  force/(eV/Å)  pressure/GPa  cycles
   1   -363.0932     615.02        0.1644         1.159       9
   2  -363.12615    627.399         0.171         0.788      15
   3  -363.14943    635.711        0.0583        -0.003      12
   4  -363.15113    636.188        0.0601        -0.067      12
   5  -363.14522    634.031        0.1119         0.027      14
   6  -363.15126    634.121        0.0546         0.092      13
   7  -363.15209    634.712        0.0104         0.084      12

VASP's OSZICAR for Si5Sn2HgSe15, on the final 4×4×2 k-mesh:
       N       E                     dE             d eps       ncg     rms          rms(c)
DAV:   1    -0.363266948615E+03   -0.36327E+03   -0.39006E+00  7048   0.123E+01    0.351E+00
DAV:   2    -0.363215354901E+03    0.51594E-01   -0.36489E-01  8128   0.440E+00    0.271E+00
DAV:   3    -0.363221488840E+03   -0.61339E-02   -0.16327E-01  8112   0.207E+00    0.671E-01
DAV:   4    -0.363216955224E+03    0.45336E-02   -0.29048E-02  8024   0.110E+00    0.491E-01
DAV:   5    -0.363217219747E+03   -0.26452E-03   -0.35327E-03  7632   0.241E-01    0.188E-01
DAV:   6    -0.363217086247E+03    0.13350E-03   -0.38675E-04  8024   0.147E-01    0.457E-02
DAV:   7    -0.363217040249E+03    0.45998E-04   -0.51503E-05  6072   0.373E-02    0.242E-02
DAV:   8    -0.363217018382E+03    0.21867E-04   -0.55980E-06  3480   0.220E-02    0.490E-03
DAV:   9    -0.363217017237E+03    0.11450E-05   -0.23080E-06  3384   0.354E-02
   1 F= -.36321702E+03 E0= -.36321702E+03  d E =-.295900E-83

Si4SnHg2Se12, as DFT relaxed it:
P1; a 6.333, b 6.451, c 15.113, α 94.7, β 91.1, γ 117.9
Si 0.780 0.063 0.502
Si 0.637 0.776 0.328
Si 0.106 0.662 0.844
Si 0.946 0.347 0.675
Sn 0.495 0.184 0.183
Hg 0.926 0.728 0.070
Hg 0.294 0.281 0.950
Se 0.756 0.316 0.804
Se 0.757 0.489 0.309
Se 0.443 0.766 0.198
Se 0.086 0.141 0.144
Se 0.305 0.666 0.718
Se 0.976 0.021 0.622
Se 0.335 0.699 0.967
Se 0.421 0.749 0.450
Se 0.987 0.102 0.376
Se 0.691 0.289 0.032
Se 0.739 0.382 0.556
Se 0.955 0.913 0.868
Si has 4 Se at 2.25–2.31 Å; Sn has 4 Se at 2.52–2.60 Å; Hg has 2 or 3 Se at 2.51–2.76 Å.

The relaxation of Si4SnHg2Se12 on the coarser k-mesh, printed by the script:
step   energy/eV  volume/Å³  force/(eV/Å)  pressure/GPa  cycles
   1  -333.99103    526.114        0.1971         1.163      10
   2  -334.01126    536.693        0.2141          0.82      12
   3  -334.04539    540.343        0.1189          0.18      18
   4  -334.04211    544.736        0.0734        -0.176      17
   5  -334.04998    543.648        0.0523        -0.007      13
   6  -334.04667    541.628         0.066         0.138      17
   7   -334.0513    542.675        0.0136          0.05      15

VASP's OSZICAR for Si4SnHg2Se12, on the final 4×4×2 k-mesh:
       N       E                     dE             d eps       ncg     rms          rms(c)
DAV:   1    -0.334158955815E+03   -0.33416E+03   -0.32332E+00  5216   0.121E+01    0.337E+00
DAV:   2    -0.334108439166E+03    0.50517E-01   -0.24220E-01  6792   0.353E+00    0.245E+00
DAV:   3    -0.334111226003E+03   -0.27868E-02   -0.11333E-01  6264   0.181E+00    0.679E-01
DAV:   4    -0.334109109476E+03    0.21165E-02   -0.18987E-02  6624   0.114E+00    0.451E-01
DAV:   5    -0.334109348887E+03   -0.23941E-03   -0.25051E-03  5160   0.191E-01    0.253E-01
DAV:   6    -0.334109084113E+03    0.26477E-03   -0.96844E-04  6928   0.317E-01    0.372E-02
DAV:   7    -0.334109088338E+03   -0.42254E-05   -0.12207E-04  4904   0.537E-02    0.373E-02
DAV:   8    -0.334109064361E+03    0.23977E-04   -0.15098E-05  3736   0.412E-02    0.106E-02
DAV:   9    -0.334109070189E+03   -0.58281E-05   -0.34081E-06  2816   0.336E-02    0.557E-03
DAV:  10    -0.334109067705E+03    0.24845E-05   -0.21546E-06  2672   0.186E-02
   1 F= -.33410907E+03 E0= -.33410907E+03  d E =-.186753E-14

Si5SnHg2Se14, as DFT relaxed it:
P1; a 9.911, b 10.122, c 13.427, α 101.1, β 92.0, γ 103.9
Si 0.968 0.116 0.019
Si 0.291 0.348 0.147
Si 0.805 0.484 0.314
Si 0.147 0.499 0.693
Si 0.711 0.626 0.862
Si 0.028 0.394 0.483
Si 0.299 0.857 0.661
Si 0.832 0.989 0.811
Si 0.168 0.014 0.197
Si 0.713 0.143 0.374
Sn 0.579 0.549 0.104
Sn 0.588 0.040 0.609
Hg 0.375 0.379 0.813
Hg 0.094 0.768 0.983
Hg 0.919 0.745 0.527
Hg 0.394 0.899 0.329
Se 0.443 0.296 0.027
Se 0.076 0.345 0.078
Se 0.273 0.715 0.776
Se 0.829 0.592 0.178
Se 0.388 0.575 0.225
Se 0.929 0.485 0.624
Se 0.300 0.954 0.069
Se 0.749 0.104 0.951
Se 0.041 0.520 0.358
Se 0.617 0.411 0.766
Se 0.125 0.368 0.812
Se 0.693 0.257 0.245
Se 0.903 0.564 0.909
Se 0.582 0.716 0.983
Se 0.437 0.791 0.534
Se 0.120 0.937 0.611
Se 0.282 0.235 0.279
Se 0.843 0.088 0.672
Se 0.437 0.059 0.760
Se 0.939 0.986 0.141
Se 0.251 0.425 0.549
Se 0.696 0.578 0.443
Se 0.057 0.016 0.875
Se 0.647 0.911 0.313
Se 0.141 0.884 0.317
Se 0.715 0.764 0.744
Se 0.940 0.162 0.428
Se 0.575 0.215 0.496
Si has 4 Se at 2.25–2.32 Å; Sn has 4 Se at 2.54–2.59 Å; Hg has 2 Se at 2.45–2.51 Å.

The relaxation of Si5SnHg2Se14 on the coarser k-mesh, printed by the script:
step   energy/eV  volume/Å³  force/(eV/Å)  pressure/GPa  cycles
   1  -745.09872   1253.719        0.2529         0.954      10
   2  -745.12244   1278.945        0.2524         0.646      21
   3  -745.16955   1283.363        0.0819        -0.006      22
   4  -745.17459   1279.125        0.0584         -0.04      17
   5  -745.17784    1280.01        0.0482         0.003      14
   6  -745.14706   1277.689        0.1568         0.065      16
   7  -745.17559   1278.821        0.0231         0.033      21

VASP's OSZICAR for Si5SnHg2Se14, on the final 3×3×2 k-mesh:
       N       E                     dE             d eps       ncg     rms          rms(c)
DAV:   1    -0.745208885411E+03   -0.74521E+03   -0.67746E+00  6504   0.120E+01    0.458E+00
DAV:   2    -0.745164354930E+03    0.44530E-01   -0.12349E+00  8064   0.733E+00    0.423E+00
DAV:   3    -0.745154984950E+03    0.93700E-02   -0.19350E-01  7968   0.180E+00    0.216E+00
DAV:   4    -0.745160245131E+03   -0.52602E-02   -0.27674E-02  7720   0.916E-01    0.108E+00
DAV:   5    -0.745159187612E+03    0.10575E-02   -0.92509E-03  8040   0.474E-01    0.214E-01
DAV:   6    -0.745159289836E+03   -0.10222E-03   -0.10519E-03  7736   0.123E-01    0.848E-02
DAV:   7    -0.745159285597E+03    0.42390E-05   -0.92834E-05  4792   0.406E-02
   1 F= -.74515929E+03 E0= -.74515929E+03  d E =-.166537E-14

Si4SnHgSe11, as DFT relaxed it:
P1; a 7.254, b 11.524, c 12.309, α 70.2, β 77.1, γ 83.8
Si 0.934 0.989 0.160
Si 0.121 0.037 0.837
Si 0.703 0.060 0.425
Si 0.242 0.853 0.283
Si 0.591 0.484 0.680
Si 0.475 0.552 0.345
Si 0.338 0.566 0.933
Si 0.891 0.341 0.800
Sn 0.162 0.019 0.519
Sn 0.685 0.447 0.059
Hg 0.568 0.925 0.719
Hg 0.111 0.563 0.204
Se 0.742 0.865 0.545
Se 0.941 0.183 0.413
Se 0.656 0.547 0.478
Se 0.856 0.001 0.985
Se 0.226 0.051 0.157
Se 0.436 0.160 0.493
Se 0.671 0.087 0.236
Se 0.028 0.921 0.740
Se 0.150 0.243 0.721
Se 0.949 0.792 0.287
Se 0.303 0.829 0.462
Se 0.364 0.370 0.062
Se 0.602 0.661 0.931
Se 0.393 0.967 0.900
Se 0.184 0.479 0.408
Se 0.878 0.543 0.689
Se 0.065 0.659 0.996
Se 0.323 0.586 0.742
Se 0.716 0.436 0.265
Se 0.489 0.745 0.203
Se 0.608 0.279 0.789
Se 0.961 0.323 0.977
Si has 4 Se at 2.23–2.33 Å; Sn has 4 Se at 2.54–2.60 Å; Hg has 2 Se at 2.49–2.52 Å.

The relaxation of Si4SnHgSe11 on the coarser k-mesh, printed by the script:
step   energy/eV  volume/Å³  force/(eV/Å)  pressure/GPa  cycles
   1  -541.09963    921.571        0.2861          1.12      10
   2  -541.13105    940.092        0.2832         0.727      16
   3  -541.17283    944.929        0.0728        -0.019      28
   4   -541.1769    943.514        0.0531        -0.027      14
   5  -541.17945    943.324        0.0125         0.048      13
   6  -541.26944    943.324        0.0998         0.022      10
   7  -541.25029    962.283        0.0984        -0.304      16
   8  -541.27605    943.489        0.0207         0.027      21

VASP's OSZICAR for Si4SnHgSe11, on the final 4×2×2 k-mesh:
       N       E                     dE             d eps       ncg     rms          rms(c)
DAV:   1    -0.541328387192E+03   -0.54133E+03   -0.54708E+00  5928   0.118E+01    0.393E+00
DAV:   2    -0.541277741208E+03    0.50646E-01   -0.82594E-01  7376   0.633E+00    0.352E+00
DAV:   3    -0.541273986374E+03    0.37548E-02   -0.16698E-01  7248   0.186E+00    0.166E+00
DAV:   4    -0.541276285400E+03   -0.22990E-02   -0.20550E-02  7128   0.864E-01    0.679E-01
DAV:   5    -0.541276120064E+03    0.16534E-03   -0.36181E-03  6912   0.342E-01    0.132E-01
DAV:   6    -0.541276138624E+03   -0.18560E-04   -0.37834E-04  7192   0.887E-02    0.596E-02
DAV:   7    -0.541276111899E+03    0.26725E-04   -0.31609E-05  3968   0.252E-02    0.420E-02
DAV:   8    -0.541276063451E+03    0.48448E-04   -0.88212E-06  3352   0.384E-02    0.875E-03
DAV:   9    -0.541276050250E+03    0.13202E-04   -0.68358E-06  2960   0.370E-02    0.270E-03
DAV:  10    -0.541276049230E+03    0.10196E-05   -0.58411E-06  2880   0.396E-02
   1 F= -.54127605E+03 E0= -.54127605E+03  d E =-.179754E-31

The lowest states of the two searches for Si5Sn2Hg2Se16, in the potential:
group  atoms  Å³/atom  meV/atom
P1        25    27.36       0.0
P1        50    27.25       2.3
P1        50    27.27       2.3
P1        50    27.26       2.3
P1        50    27.14       2.4
P1        50    27.45       2.5
P1        25    29.13      12.4
P1        50    28.93      12.6
P1        25    28.99      13.0
P1        50    29.12      13.1
P1        50    29.23      13.9
P1        50    29.15      14.1

The lowest of them:
P1; a 6.682, b 7.260, c 16.101, α 90.2, β 99.1, γ 117.1
Si 0.585 0.581 0.170
Si 0.232 0.387 0.331
Si 0.991 0.629 0.355
Si 0.019 0.520 0.574
Si 0.243 0.265 0.549
Sn 0.137 0.932 0.740
Sn 0.696 0.898 0.877
Hg 0.289 0.359 0.947
Hg 0.627 0.107 0.101
Se 0.353 0.961 0.888
Se 0.545 0.519 0.842
Se 0.883 0.096 0.757
Se 0.890 0.688 0.478
Se 0.375 0.729 0.105
Se 0.979 0.078 0.013
Se 0.861 0.819 0.272
Se 0.327 0.281 0.216
Se 0.738 0.475 0.075
Se 0.398 0.095 0.634
Se 0.866 0.170 0.538
Se 0.889 0.552 0.692
Se 0.342 0.203 0.426
Se 0.371 0.734 0.361
Se 0.849 0.287 0.312
Se 0.397 0.609 0.591
Si has 4 Se at 2.26–2.30 Å; Sn has 4 Se at 2.49–2.56 Å; Hg has 2 Se at 2.49–2.53 Å.

The lowest states of the two searches for Si4SnHgSe11, in the potential:
group  atoms  Å³/atom  meV/atom
P1        34    27.11       0.0
P1        17    27.25       0.1
P1        17    27.26       0.1
P1        34    27.16       1.4
P1        34    27.10       1.8
P1        34    27.30       4.1
P1        34    27.14       6.8
P1        34    27.29       7.0
P1        34    27.29       7.1
P1        34    27.35       7.7
P1        34    27.36       7.7
P1        34    27.33       8.1

The lowest of them:
P1; a 7.203, b 11.407, c 12.221, α 70.3, β 77.2, γ 83.9
Si 0.933 0.990 0.159
Si 0.122 0.037 0.836
Si 0.704 0.059 0.425
Si 0.242 0.853 0.283
Si 0.590 0.486 0.680
Si 0.476 0.552 0.344
Si 0.337 0.566 0.933
Si 0.891 0.341 0.801
Sn 0.165 0.019 0.519
Sn 0.684 0.445 0.059
Hg 0.569 0.926 0.718
Hg 0.110 0.563 0.204
Se 0.743 0.863 0.546
Se 0.945 0.182 0.412
Se 0.658 0.548 0.477
Se 0.855 0.002 0.984
Se 0.225 0.052 0.156
Se 0.438 0.159 0.496
Se 0.668 0.088 0.236
Se 0.030 0.919 0.739
Se 0.149 0.244 0.719
Se 0.947 0.793 0.287
Se 0.305 0.829 0.462
Se 0.365 0.369 0.062
Se 0.604 0.660 0.931
Se 0.395 0.967 0.901
Se 0.183 0.479 0.408
Se 0.877 0.545 0.690
Se 0.064 0.660 0.997
Se 0.320 0.588 0.741
Se 0.716 0.433 0.265
Se 0.489 0.745 0.201
Se 0.606 0.280 0.789
Se 0.961 0.322 0.979
Si has 4 Se at 2.23–2.32 Å; Sn has 4 Se at 2.51–2.58 Å; Hg has 2 Se at 2.47–2.50 Å.

The lowest states of the two searches for Si5Sn2HgSe15, in the potential:
group  atoms  Å³/atom  meV/atom
P1        23    26.74       0.0
P1        23    26.68       1.6
P1        46    26.82       2.0
P1        23    26.66       2.3
P1        23    26.83       3.2
P1        23    26.64       4.1
P1        23    28.49      32.9
P1        23    29.12      36.8
P1        46    29.14      37.3
P1        23    28.78      38.6
P1        46    28.81      39.0
P1        23    30.37      39.6

The lowest of them:
P1; a 6.643, b 6.671, c 16.313, α 89.8, β 79.8, γ 60.3
Si 0.356 0.539 0.251
Si 0.082 0.483 0.141
Si 0.957 0.723 0.940
Si 0.570 0.274 0.435
Si 0.065 0.359 0.752
Sn 0.399 0.683 0.757
Sn 0.249 0.933 0.429
Hg 0.363 0.067 0.982
Se 0.963 0.389 0.895
Se 0.218 0.596 0.490
Se 0.359 0.874 0.272
Se 0.819 0.796 0.081
Se 0.711 0.026 0.881
Se 0.334 0.666 0.915
Se 0.792 0.649 0.691
Se 0.653 0.218 0.293
Se 0.553 0.971 0.493
Se 0.418 0.326 0.694
Se 0.992 0.574 0.283
Se 0.086 0.031 0.700
Se 0.062 0.167 0.111
Se 0.446 0.454 0.110
Se 0.853 0.294 0.490
Si has 4 Se at 2.23–2.32 Å; Sn has 4 Se at 2.51–2.56 Å; Hg has 2 Se at 2.47–2.48 Å.

The lowest states of the two searches for Si5SnHg2Se14, in the potential:
group  atoms  Å³/atom  meV/atom
P1        44    28.49       0.0
P1        44    28.63       1.5
P1        44    28.61       1.8
P1        44    28.68       1.8
P1        44    28.61       2.5
P1        44    28.77       2.9
P-1       44    28.25       6.2
P-1       44    28.08       6.7
P-1       44    28.26       7.0
P1        22    28.12       7.1
P1        44    28.31       7.7
P1        44    28.06       8.0

The lowest of them:
P1; a 9.812, b 10.099, c 13.337, α 101.2, β 91.6, γ 104.1
Si 0.967 0.117 0.020
Si 0.291 0.348 0.148
Si 0.803 0.482 0.313
Si 0.147 0.499 0.694
Si 0.713 0.627 0.862
Si 0.028 0.393 0.482
Si 0.299 0.856 0.661
Si 0.831 0.988 0.810
Si 0.167 0.017 0.198
Si 0.713 0.142 0.373
Sn 0.580 0.549 0.103
Sn 0.588 0.040 0.609
Hg 0.376 0.379 0.810
Hg 0.096 0.777 0.981
Hg 0.917 0.735 0.530
Hg 0.392 0.898 0.328
Se 0.445 0.297 0.028
Se 0.075 0.347 0.079
Se 0.274 0.714 0.778
Se 0.830 0.591 0.177
Se 0.391 0.575 0.226
Se 0.927 0.481 0.625
Se 0.302 0.961 0.070
Se 0.747 0.103 0.951
Se 0.041 0.520 0.358
Se 0.620 0.410 0.767
Se 0.126 0.366 0.813
Se 0.692 0.255 0.243
Se 0.908 0.569 0.909
Se 0.582 0.715 0.984
Se 0.439 0.792 0.534
Se 0.115 0.931 0.612
Se 0.281 0.237 0.281
Se 0.844 0.088 0.670
Se 0.437 0.059 0.760
Se 0.937 0.986 0.141
Se 0.252 0.428 0.549
Se 0.692 0.575 0.443
Se 0.057 0.018 0.875
Se 0.645 0.910 0.312
Se 0.138 0.885 0.318
Se 0.715 0.764 0.742
Se 0.940 0.160 0.427
Se 0.574 0.214 0.497
Si has 4 Se at 2.24–2.31 Å; Sn has 4 Se at 2.52–2.56 Å; Hg has 2 Se at 2.43–2.50 Å.

The lowest states of the two searches for Si4SnHg2Se12, in the potential:
group  atoms  Å³/atom  meV/atom
P1        19    27.69       0.0
P1        38    27.92       3.6
P1        38    28.25       4.1
P1        38    28.25       4.1
P1        19    28.19       4.3
P1        19    28.19       4.3
P1        38    28.28       4.5
P1        38    28.01       4.5
P1        19    28.30       4.7
P1        38    28.24       5.0
P1        38    28.28       5.0
P1        38    28.31       5.5

The lowest of them:
P1; a 6.286, b 6.385, c 14.912, α 93.8, β 91.1, γ 118.1
Si 0.778 0.060 0.503
Si 0.636 0.769 0.328
Si 0.106 0.668 0.843
Si 0.945 0.351 0.674
Sn 0.495 0.182 0.184
Hg 0.937 0.733 0.062
Hg 0.297 0.285 0.954
Se 0.754 0.321 0.804
Se 0.751 0.476 0.312
Se 0.441 0.761 0.197
Se 0.084 0.136 0.145
Se 0.306 0.674 0.716
Se 0.973 0.020 0.625
Se 0.340 0.704 0.966
Se 0.418 0.744 0.451
Se 0.989 0.096 0.376
Se 0.691 0.289 0.032
Se 0.739 0.383 0.553
Se 0.956 0.922 0.870
Si has 4 Se at 2.25–2.30 Å; Sn has 4 Se at 2.51–2.58 Å; Hg has 3 Se at 2.51–3.00 Å.

The lowest states of the two searches for Si4Sn2HgSe13, in the potential:
group  atoms  Å³/atom  meV/atom
P1        20    27.34       0.0
P1        20    29.09       1.2
P1        20    28.63       1.8
P1        40    28.76       3.5
P1        40    28.49       4.1
P1        40    28.87       4.4
P1        20    30.31       4.7
P1        20    26.94       5.3
P1        20    28.55       5.4
P1        20    28.65       7.3
P1        20    26.25       7.8
P1        20    28.80       8.8

The lowest of them:
P1; a 6.927, b 6.929, c 12.929, α 86.4, β 77.6, γ 64.5
Si 0.728 0.232 0.019
Si 0.417 0.418 0.537
Si 0.468 0.894 0.587
Si 0.801 0.700 0.046
Sn 0.652 0.430 0.765
Sn 0.308 0.617 0.167
Hg 0.948 0.824 0.691
Se 0.247 0.815 0.341
Se 0.137 0.578 0.448
Se 0.548 0.866 0.755
Se 0.959 0.898 0.944
Se 0.662 0.560 0.503
Se 0.418 0.386 0.958
Se 0.270 0.441 0.713
Se 0.913 0.643 0.203
Se 0.435 0.886 0.062
Se 0.640 0.072 0.479
Se 0.947 0.394 0.941
Se 0.626 0.260 0.196
Se 0.110 0.069 0.593
Si has 4 Se at 2.23–2.33 Å; Sn has 3 or 5 Se at 2.57–3.00 Å; Hg has 3 Se at 2.55–2.68 Å; Se–Se contacts of 2.35 Å.
